# Phonons of F1-1 in DFT: TaVAu2O6

Calculated with VASP (r²SCAN+rVV10) and phonopy.

## The displacements

| Run | Atom | Displacement (Å) | Energy above the undisplaced cell (meV) | Restoring force over displacement (eV/Å²) | Electronic steps |
| --- | --- | --- | --- | --- | --- |
| 1 | O 1 | −0.0112 −0.0027 −0.0163 | 2.72 | 14.554 | 16 |
| 2 | O 1 | −0.0086 −0.0081 0.0161 | 2.78 | 17.856 | 16 |
| 3 | O 1 | 0.0000 0.0200 −0.0000 | 3.16 | 18.121 | 15 |
| 4 | O 5 | −0.0112 −0.0027 −0.0163 | 1.81 | 10.321 | 18 |
| 5 | O 5 | −0.0086 −0.0081 0.0161 | 5.93 | 32.198 | 15 |
| 6 | O 5 | 0.0000 0.0200 −0.0000 | 0.40 | 4.503 | 16 |
| 7 | O 9 | −0.0112 −0.0027 −0.0163 | 2.46 | 14.662 | 16 |
| 8 | O 9 | −0.0086 −0.0081 0.0161 | 2.98 | 17.259 | 16 |
| 9 | O 9 | 0.0000 0.0200 −0.0000 | 3.98 | 22.256 | 16 |
| 10 | O 13 | −0.0112 −0.0027 −0.0163 | 4.01 | 22.421 | 15 |
| 11 | O 13 | −0.0086 −0.0081 0.0161 | 0.57 | 5.272 | 16 |
| 12 | O 13 | 0.0000 0.0200 −0.0000 | 3.98 | 22.264 | 17 |
| 13 | O 17 | −0.0112 −0.0027 −0.0163 | 3.76 | 21.523 | 16 |
| 14 | O 17 | −0.0086 −0.0081 0.0161 | 5.14 | 27.316 | 17 |
| 15 | O 17 | 0.0000 0.0200 −0.0000 | 0.45 | 4.644 | 17 |
| 16 | O 29 | −0.0112 −0.0027 −0.0163 | 1.50 | 11.420 | 18 |
| 17 | O 29 | −0.0086 −0.0081 0.0161 | 1.87 | 10.601 | 16 |
| 18 | O 29 | 0.0000 0.0200 −0.0000 | 3.12 | 18.182 | 17 |
| 19 | O 37 | −0.0112 −0.0027 −0.0163 | 5.64 | 28.973 | 16 |
| 20 | O 37 | −0.0086 −0.0081 0.0161 | 1.42 | 10.210 | 17 |
| 21 | O 37 | 0.0000 0.0200 −0.0000 | 0.23 | 3.654 | 16 |
| 22 | V 49 | −0.0112 −0.0027 −0.0163 | 9.43 | 50.008 | 15 |
| 23 | V 49 | −0.0086 −0.0081 0.0161 | 8.71 | 46.084 | 17 |
| 24 | V 49 | 0.0000 0.0200 −0.0000 | 6.43 | 34.762 | 16 |
| 25 | Ta 57 | −0.0112 −0.0027 −0.0163 | 5.04 | 27.172 | 17 |
| 26 | Ta 57 | −0.0086 −0.0081 0.0161 | 7.41 | 38.377 | 18 |
| 27 | Ta 57 | 0.0000 0.0200 −0.0000 | 5.45 | 29.782 | 18 |
| 28 | Au 65 | −0.0112 −0.0027 −0.0163 | 2.62 | 14.737 | 15 |
| 29 | Au 65 | −0.0086 −0.0081 0.0161 | 3.40 | 19.173 | 17 |
| 30 | Au 65 | 0.0000 0.0200 −0.0000 | 0.99 | 7.575 | 16 |
| 31 | Au 69 | −0.0112 −0.0027 −0.0163 | 2.92 | 16.556 | 16 |
| 32 | Au 69 | −0.0086 −0.0081 0.0161 | 2.57 | 15.764 | 16 |
| 33 | Au 69 | 0.0000 0.0200 −0.0000 | 0.93 | 6.950 | 16 |
| 34 | O 1 | 0.0112 0.0027 0.0163 | 2.15 | 14.537 | 21 |
| 35 | O 1 | 0.0086 0.0081 −0.0161 | 3.44 | 18.001 | 18 |
| 36 | O 1 | −0.0000 −0.0200 0.0000 | 3.03 | 17.466 | 16 |
| 37 | O 5 | 0.0112 0.0027 0.0163 | 1.51 | 11.001 | 18 |
| 38 | O 5 | 0.0086 0.0081 −0.0161 | 6.26 | 33.471 | 16 |
| 39 | O 5 | −0.0000 −0.0200 0.0000 | 0.47 | 4.519 | 16 |
| 40 | O 17 | 0.0112 0.0027 0.0163 | 3.70 | 20.591 | 16 |
| 41 | O 17 | 0.0086 0.0081 −0.0161 | 5.21 | 29.183 | 17 |
| 42 | O 17 | −0.0000 −0.0200 0.0000 | 0.47 | 4.647 | 16 |
| 43 | O 29 | 0.0112 0.0027 0.0163 | 2.06 | 11.131 | 16 |
| 44 | O 29 | 0.0086 0.0081 −0.0161 | 1.52 | 11.113 | 16 |
| 45 | O 29 | −0.0000 −0.0200 0.0000 | 3.07 | 17.432 | 17 |
| 46 | O 37 | 0.0112 0.0027 0.0163 | 4.83 | 28.131 | 16 |
| 47 | O 37 | 0.0086 0.0081 −0.0161 | 1.64 | 9.835 | 17 |
| 48 | O 37 | −0.0000 −0.0200 0.0000 | 0.29 | 3.632 | 18 |
| 49 | V 49 | 0.0112 0.0027 0.0163 | 9.40 | 48.794 | 17 |
| 50 | V 49 | 0.0086 0.0081 −0.0161 | 8.47 | 44.587 | 15 |
| 51 | V 49 | −0.0000 −0.0200 0.0000 | 6.51 | 34.689 | 17 |
| 52 | Ta 57 | 0.0112 0.0027 0.0163 | 5.14 | 28.426 | 15 |
| 53 | Ta 57 | 0.0086 0.0081 −0.0161 | 7.31 | 39.892 | 16 |
| 54 | Ta 57 | −0.0000 −0.0200 0.0000 | 5.52 | 29.828 | 18 |
| 55 | Au 65 | 0.0112 0.0027 0.0163 | 2.33 | 14.690 | 15 |
| 56 | Au 65 | 0.0086 0.0081 −0.0161 | 3.25 | 18.794 | 16 |
| 57 | Au 65 | −0.0000 −0.0200 0.0000 | 1.11 | 7.629 | 16 |
| 58 | Au 69 | 0.0112 0.0027 0.0163 | 2.84 | 16.868 | 15 |
| 59 | Au 69 | 0.0086 0.0081 −0.0161 | 2.77 | 15.716 | 17 |
| 60 | Au 69 | −0.0000 −0.0200 0.0000 | 0.89 | 6.889 | 15 |
| 61 | O 9 | 0.0112 0.0027 0.0163 | 2.46 | 14.657 | 16 |
| 62 | O 9 | 0.0086 0.0081 −0.0161 | 2.97 | 17.261 | 16 |
| 63 | O 9 | −0.0000 −0.0200 0.0000 | 3.98 | 22.256 | 15 |
| 64 | O 13 | 0.0112 0.0027 0.0163 | 4.01 | 22.422 | 18 |
| 65 | O 13 | 0.0086 0.0081 −0.0161 | 0.58 | 5.273 | 17 |
| 66 | O 13 | −0.0000 −0.0200 0.0000 | 3.98 | 22.267 | 16 |

## The run that the report quotes

```
DAV:  11    -0.175672419926E+04    0.94226E-03   -0.29315E-03 14704   0.384E-01    0.403E-01
DAV:  12    -0.175672403037E+04    0.16889E-03   -0.83539E-04 13536   0.147E-01    0.252E-01
DAV:  13    -0.175672396441E+04    0.65961E-04   -0.60565E-04 13360   0.101E-01    0.530E-02
DAV:  14    -0.175672399925E+04   -0.34839E-04   -0.20320E-04 12960   0.937E-02    0.496E-02
DAV:  15    -0.175672399664E+04    0.26121E-05   -0.46044E-05 11456   0.423E-02    0.255E-02
DAV:  16    -0.175672398755E+04    0.90805E-05   -0.10879E-05  6816   0.392E-02    0.172E-02
DAV:  17    -0.175672398681E+04    0.74755E-06   -0.46508E-06  5840   0.175E-02
   1 F= -.17567240E+04 E0= -.17567240E+04  d E =-.286382E-16
```

```
  FREE ENERGIE OF THE ION-ELECTRON SYSTEM (eV)
  ---------------------------------------------------
  free  energy   TOTEN  =     -1756.72398681 eV

  energy  without entropy=    -1756.72398681  energy(sigma->0) =    -1756.72398681
 POSITION                                       TOTAL-FORCE (eV/Angst)
 -----------------------------------------------------------------------------------
     -5.85926      0.71069      6.48137        -0.008192     -0.006009      0.015656
     -6.55419     -0.70953     -2.19460         0.000751      0.001465      0.017018
     -5.85074      6.51045      6.47519        -0.002015     -0.002428      0.016388
     -6.54566      5.09023     -2.20078        -0.001484     -0.010682      0.006060
     -3.63093      3.64003     -1.94371         0.002608      0.000712     -0.003165
     -8.93093     -2.15710     -1.95029         0.006940      0.000312      0.007945
     -3.62241      9.43979     -1.94988         0.004373      0.001632      0.007318
     -8.92241      3.64266     -1.95647         0.020849      0.001948     -0.021704
     -2.99320     -0.70880     -4.34437        -0.000571     -0.000075      0.000994
     -2.28975      6.51119      4.32543         0.016503     -0.016744      0.013504
     -2.98468      5.09096     -4.35054        -0.010460     -0.005952     -0.005382
     -2.29827      0.71143      4.33160         0.000716     -0.000777      0.001205
     -2.98894      2.19108     -4.34745        -0.007252      0.009921      0.000097
     -2.30254     -2.18845      4.33469         0.000487     -0.000086      0.000867
     -2.98042      7.99084     -4.35363        -0.002641     -0.005831     -0.003598
     -2.29401      3.61131      4.32852         0.016385      0.017914      0.014606
     -5.17883     -0.74931      4.28202        -0.000108      0.000457     -0.000602
     -5.87376     -2.16953     -4.39395         0.003060      0.000417     -0.000927
     -5.17031      5.05045      4.27584         0.001929      0.000744     -0.000484
     -5.86524      3.63022     -4.40013         0.004329      0.007351      0.445422
     -5.40412      0.75458     -4.30754        -0.003137      0.005643     -0.002153
     -4.70067      7.97456      4.36225        -0.002249     -0.000817      0.001443
     -5.39560      6.55433     -4.31372        -0.001903     -0.007750     -0.007038
     -4.70919      2.17480      4.36843        -0.002287     -0.000644     -0.001145
     -4.72370     -0.70543     -6.50689         0.002983      0.004016     -0.017113
     -4.02025      6.51456      2.16290        -0.002097      0.002380     -0.015591
     -4.71517      5.09433     -6.51307         0.058328      0.043897      0.021311
     -4.02877      0.71480      2.16908         0.000345      0.000682     -0.017013
     -4.75674      2.15406     -6.54785         0.021091      0.027446      0.040816
     -4.07033     -2.22547      2.13430        -0.004616      0.000527     -0.014431
     -4.74822      7.95382     -6.55402        -0.000913     -0.007509     -0.014440
     -4.06181      3.57429      2.12812        -0.007884     -0.000427     -0.014039
     -5.82621     -2.14880      6.52232         0.001597      0.001135      0.011110
     -6.50410      8.03049     -2.16600         0.007183     -0.004311      0.013225
     -5.81769      3.65096      6.51615         0.003197      0.002829      0.013053
     -6.51262      2.23073     -2.15982         0.003672      0.009750      0.003575
     -4.11271      0.73850     -1.95217         0.008676      0.002429      0.011678
     -9.39567      6.54089     -1.97111         0.012606      0.000868      0.014060
     -4.10419      6.53826     -1.95835         0.004622      0.000890      0.008814
     -9.40419      0.74113     -1.96493         0.013074      0.003778      0.014806
     -6.95202     -3.63476      1.91818        -0.007162     -0.001326     -0.003880
     -1.64350      7.96212      1.91859        -0.009133      0.005202     -0.001751
     -6.94350      2.16500      1.91201        -0.009864     -0.004042     -0.004023
     -1.65202      2.16236      1.92477        -0.010802     -0.008582     -0.003474
     -6.47024     -0.73323      1.92665        -0.015360     -0.000940     -0.013657
     -1.17877     -0.73586      1.93941        -0.009195     -0.001847     -0.013328
     -6.46172      5.06653      1.92047        -0.012984     -0.001817     -0.015444
     -1.17024      5.06389      1.93323         0.424344      0.001861      0.182180
     -5.62685      3.63429     -6.03638        -0.494032     -0.091677     -0.844668
     -4.95169     -0.74791      2.62945         0.004044      0.002138     -0.003353
     -5.62958      9.43138     -6.05888        -0.005883      0.005233     -0.003216
     -4.94317      5.05185      2.62327         0.005250      0.002430     -0.004821
     -4.94485     -3.62636      6.02718         0.000533     -0.001891      0.004203
     -5.62274      6.55293     -2.66115         0.004263      0.012669      0.019191
     -4.93633      2.17340      6.02100        -0.000201     -0.004807      0.007561
     -5.63126      0.75317     -2.65497         0.001558     -0.016163      0.012679
     -8.20539     -3.63744      3.23788         0.011161     -0.016092     -0.023117
     -2.89687      7.95944      3.23829         0.009100      0.003436     -0.024655
     -8.19687      2.16231      3.23170         0.024930      0.038927     -0.005901
     -2.90540      2.15968      3.24446         0.011229      0.000463     -0.023914
     -2.37756      3.64271     -3.26340         0.019748     -0.000963      0.032470
     -7.67756     -2.15442     -3.26999        -0.011949     -0.000700      0.005388
     -2.36904      9.44247     -3.26958        -0.003655     -0.000360      0.009965
     -7.66904      3.64534     -3.27616        -0.102432     -0.003337      0.074929
     -1.35851      2.18076     -0.06534         0.008044      0.007748      0.007065
     -6.65851     -3.61637     -0.07192         0.007857      0.003408      0.002014
     -1.34999      7.98052     -0.07152         0.007846      0.001579      0.005338
     -6.64998      2.18339     -0.07810         0.008108      0.004891      0.004316
     -1.28681      5.06672     -0.10020         0.018211     -0.000771      0.065704
     -6.58681     -0.73041     -0.10679        -0.006138     -0.003080      0.004078
     -1.27829     10.86648     -0.10638        -0.004635     -0.002568      0.005693
     -6.57829      5.06935     -0.11296        -0.003525     -0.002347      0.008534
     -9.22445     -2.17549      0.03982        -0.012288      0.002971     -0.001057
     -3.91593      9.42139      0.04022        -0.006870     -0.004503     -0.002230
     -9.21592      3.62427      0.03364        -0.008096     -0.005151      0.002331
     -3.92445      3.62163      0.04640        -0.006915     -0.003530      0.002996
     -9.29614     -5.06145      0.07468         0.003527      0.003963     -0.003918
     -3.98762      6.53543      0.07509         0.005953      0.001258     -0.001977
     -9.28762      0.73831      0.06850         0.001045     -0.003957     -0.016298
     -3.99614      0.73567      0.08126         0.005872      0.003172     -0.004096
 -----------------------------------------------------------------------------------
    total drift:                                0.003488     -0.000490      0.003758
```

## Frequencies at the wave vectors that the supercell holds, in THz

(0.500, 0.000, 0.500): 1.50 1.51 1.89 2.01 2.06 2.10 2.30 2.33 2.51 2.51 2.77 3.23 3.83 3.86 3.87 4.10 4.27 4.54 5.09 5.31 5.52 6.06 6.16 6.35 6.36 6.61 7.13 7.34 7.72 8.09 8.33 8.33 8.68 8.93 9.34 10.29 10.41 10.59 11.07 11.25 11.63 11.84 13.98 14.04 14.90 14.92 15.36 16.01 19.09 19.99 20.58 21.13 22.29 23.47 24.17 25.39 25.66 26.16 27.93 29.31

(−0.250, 0.500, 0.250): 1.59 1.64 1.98 2.21 2.33 2.44 2.46 2.66 2.76 2.81 2.95 2.98 3.16 3.22 3.69 4.05 4.72 4.96 5.68 5.86 6.05 6.20 6.31 6.48 6.79 7.00 7.16 7.32 7.91 8.10 8.19 8.47 8.76 8.80 9.56 9.71 10.14 10.29 11.12 11.15 11.64 11.83 13.89 13.94 14.75 14.92 15.36 15.58 20.07 20.16 21.08 21.16 22.94 23.40 24.74 24.81 25.71 25.77 28.71 28.74

Further known sources of error: the phonons' missing dipole–dipole term.
